# Phonons of VF5 in DFT: MnV3Pd2F21

Calculated with VASP (r²SCAN+rVV10) and phonopy.

## The displacements

| Run | Atom | Displacement (Å) | Energy above the undisplaced cell (meV) | Restoring force over displacement (eV/Å²) | Electronic steps |
| --- | --- | --- | --- | --- | --- |
| 1 | F 1 | 0.0161 0.0118 0.0000 | 12.74 | 30.834 | 14 |
| 2 | F 1 | −0.0161 0.0118 0.0000 | 8.34 | 3.441 | 15 |
| 3 | F 1 | 0.0000 0.0000 0.0200 | 7.93 | 3.624 | 14 |
| 4 | F 17 | 0.0161 0.0118 0.0000 | 9.43 | 10.315 | 14 |
| 5 | F 17 | 0.0000 0.0000 0.0200 | 3.72 | 16.817 | 12 |
| 6 | F 25 | 0.0161 0.0118 0.0000 | 8.27 | 5.489 | 15 |
| 7 | F 25 | 0.0000 0.0000 0.0200 | 5.32 | 27.114 | 13 |
| 8 | F 33 | 0.0161 0.0118 0.0000 | 12.72 | 25.031 | 15 |
| 9 | F 33 | −0.0161 0.0118 0.0000 | 7.46 | 3.238 | 14 |
| 10 | F 33 | 0.0000 0.0000 0.0200 | 8.27 | 6.708 | 15 |
| 11 | F 49 | 0.0161 0.0118 0.0000 | 8.07 | 4.386 | 15 |
| 12 | F 49 | −0.0161 0.0118 0.0000 | 9.95 | 14.815 | 15 |
| 13 | F 49 | 0.0000 0.0000 0.0200 | 8.74 | 7.538 | 14 |
| 14 | F 65 | 0.0161 0.0118 0.0000 | 8.65 | 6.877 | 15 |
| 15 | F 65 | 0.0000 0.0000 0.0200 | 4.47 | 21.978 | 12 |
| 16 | F 73 | 0.0161 0.0118 0.0000 | 7.87 | 3.758 | 15 |
| 17 | F 73 | 0.0000 0.0000 0.0200 | 5.79 | 30.020 | 15 |
| 18 | V 81 | 0.0161 0.0118 0.0000 | 14.69 | 41.637 | 14 |
| 19 | V 81 | 0.0000 0.0000 0.0200 | 10.07 | 52.431 | 13 |
| 20 | V 89 | 0.0161 0.0118 0.0000 | 16.36 | 40.938 | 14 |
| 21 | V 89 | 0.0000 0.0000 0.0200 | 10.27 | 48.834 | 12 |
| 22 | F 1 | −0.0161 −0.0118 0.0000 | 13.44 | 27.983 | 12 |
| 23 | F 1 | 0.0161 −0.0118 0.0000 | 7.42 | 3.273 | 14 |
| 24 | F 1 | 0.0000 0.0000 −0.0200 | 8.03 | 4.012 | 12 |
| 25 | F 17 | −0.0161 −0.0118 0.0000 | 9.10 | 10.105 | 15 |
| 26 | F 17 | 0.0000 0.0000 −0.0200 | 3.24 | 17.821 | 12 |
| 27 | F 25 | −0.0161 −0.0118 0.0000 | 8.33 | 5.455 | 15 |
| 28 | F 25 | 0.0000 0.0000 −0.0200 | 5.02 | 24.599 | 12 |
| 29 | F 33 | −0.0161 −0.0118 0.0000 | 12.22 | 27.437 | 14 |
| 30 | F 33 | 0.0161 −0.0118 0.0000 | 8.27 | 3.204 | 15 |
| 31 | F 33 | 0.0000 0.0000 −0.0200 | 8.78 | 6.451 | 14 |
| 32 | F 49 | −0.0161 −0.0118 0.0000 | 8.04 | 4.277 | 14 |
| 33 | F 49 | 0.0161 −0.0118 0.0000 | 10.38 | 14.831 | 14 |
| 34 | F 49 | 0.0000 0.0000 −0.0200 | 8.59 | 7.435 | 15 |
| 35 | F 65 | −0.0161 −0.0118 0.0000 | 8.51 | 6.688 | 14 |
| 36 | F 65 | 0.0000 0.0000 −0.0200 | 4.68 | 23.838 | 15 |
| 37 | F 73 | −0.0161 −0.0118 0.0000 | 8.13 | 3.746 | 15 |
| 38 | F 73 | 0.0000 0.0000 −0.0200 | 5.56 | 26.710 | 13 |
| 39 | V 81 | −0.0161 −0.0118 0.0000 | 15.82 | 38.954 | 14 |
| 40 | V 81 | 0.0000 0.0000 −0.0200 | 11.21 | 53.812 | 13 |
| 41 | V 89 | −0.0161 −0.0118 0.0000 | 14.80 | 42.698 | 15 |
| 42 | V 89 | 0.0000 0.0000 −0.0200 | 9.65 | 50.754 | 13 |

## The run that the report quotes

```
DAV:   7    -0.760734760970E+03    0.88432E-04   -0.58606E-03  1760   0.730E-01    0.280E-01
DAV:   8    -0.760734696808E+03    0.64162E-04   -0.34382E-03  1816   0.424E-01    0.169E-01
DAV:   9    -0.760734552016E+03    0.14479E-03   -0.73453E-04  1664   0.213E-01    0.103E-01
DAV:  10    -0.760734427765E+03    0.12425E-03   -0.34709E-04  1560   0.108E-01    0.358E-02
DAV:  11    -0.760734430614E+03   -0.28495E-05   -0.30512E-04  1608   0.673E-02    0.207E-02
DAV:  12    -0.760734436673E+03   -0.60587E-05   -0.19485E-05  1072   0.347E-02    0.142E-02
DAV:  13    -0.760734438277E+03   -0.16047E-05   -0.64896E-06   680   0.237E-02
   1 F= -.76073444E+03 E0= -.76073444E+03  d E =-.734757E-45
```

```
  FREE ENERGIE OF THE ION-ELECTRON SYSTEM (eV)
  ---------------------------------------------------
  free  energy   TOTEN  =      -760.73443828 eV

  energy  without entropy=     -760.73443828  energy(sigma->0) =     -760.73443828
 POSITION                                       TOTAL-FORCE (eV/Angst)
 -----------------------------------------------------------------------------------
     -4.46248      5.43832      9.81928         0.029182      0.002515      0.002649
      2.87399      5.43832      9.81928         0.035919      0.011839      0.006707
     -2.87399      8.12131      5.96351        -0.087241      0.075641     -0.067174
     -2.87399      2.75533      5.96351        -0.032079      0.006261     -0.004055
     -0.79425      7.97663     13.85490         0.030124     -0.004328     -0.001143
     -0.79425      2.61065     13.85490         0.030712     -0.004589     -0.000997
      0.79425      5.29364      1.92788        -0.026742     -0.002771      0.002081
     -6.54222      5.29364      1.92788        -0.033193     -0.006050      0.002312
      4.46248      5.29364      5.96351        -0.087241     -0.075641     -0.067174
     -2.87399      5.29364      5.96351        -0.032079     -0.006261     -0.004055
      2.87399      2.61065      9.81928         0.035919     -0.011839      0.006707
      2.87399      7.97663      9.81928         0.029182     -0.002515      0.002649
      0.79425      2.75533      1.92788        -0.026742      0.002771      0.002081
      0.79425      8.12131      1.92788        -0.033193      0.006050      0.002312
     -0.79425      5.43832     13.85490         0.030712      0.004589     -0.000997
      6.54222      5.43832     13.85490         0.030124      0.004328     -0.001143
      1.77134      4.02449     15.20200        -0.010373      0.000000     -0.012832
      1.77134      9.39047     15.20200        -0.010634     -0.000000     -0.013449
     -1.77134      6.70748      0.58079         0.004489      0.001366      0.021398
     -1.77134      1.34150      0.58079         0.004489     -0.001366      0.021398
      5.43958      4.02449      8.47218         0.004417      0.000000      0.030571
     -1.89690      4.02449      8.47218        -0.009089      0.000000      0.016146
     -5.43958      6.70748      7.31060        -0.003449     -0.003247     -0.034079
      1.89690      6.70748      7.31060        -0.003449      0.003247     -0.034079
      3.51148      4.02449     12.26828         0.002107      0.000000      0.008410
     -3.82499      4.02449     12.26828         0.001973      0.000000      0.007226
     -3.51148      6.70748      3.51451        -0.008220      0.005731      0.006193
      3.82499      6.70748      3.51451        -0.008220     -0.005731      0.006193
     -0.15676      9.39047     11.40590         0.006628      0.000000      0.007436
     -0.15676      4.02449     11.40590         0.006338     -0.000000      0.004581
      0.15676      1.34150      4.37688        -0.007399      0.000558     -0.011725
      0.15676      6.70748      4.37688        -0.007399     -0.000558     -0.011725
      3.87052      5.29525     14.45500        -0.024705     -0.001186      0.016009
     -3.46595      5.29525     14.45500        -0.024735     -0.000236      0.015958
      3.46595      2.61226      1.32779         0.022580      0.004152     -0.013705
      3.46595      7.97824      1.32779         0.027712     -0.006138     -0.012539
      0.20229      2.75372      9.21918        -0.028815      0.003558     -0.012118
      0.20229      8.11970      9.21918        -0.024013      0.000515     -0.014106
     -0.20229      5.43671      6.56360         0.030334      0.006917      0.008017
      7.13418      5.43671      6.56360         0.031670      0.008597      0.008715
     -3.87052      5.43671      1.32779         0.027712      0.006138     -0.012539
      3.46595      5.43671      1.32779         0.022580     -0.004152     -0.013705
     -3.46595      8.11970     14.45500        -0.024705      0.001186      0.016009
     -3.46595      2.75372     14.45500        -0.024735      0.000236      0.015958
     -0.20229      7.97824      6.56360         0.031670     -0.008597      0.008715
     -0.20229      2.61226      6.56360         0.030334     -0.006917      0.008017
      0.20229      5.29525      9.21918        -0.028815     -0.003558     -0.012118
     -7.13418      5.29525      9.21918        -0.024013     -0.000515     -0.014106
      1.67336      5.36082     13.13322        -0.007556      0.005802      0.001519
     -5.66311      5.36082     13.13322        -0.008057      0.006268      0.001194
     -1.67336      8.04381      2.64957         0.001328      0.008520      0.005124
     -1.67336      2.67783      2.64957         0.006438      0.003825      0.000190
     -1.99487      8.05413     10.54096        -0.007662     -0.007407      0.003656
     -1.99487      2.68815     10.54096        -0.007540     -0.005722      0.002871
     -5.34160      5.37114      5.24183         0.008767     -0.006067     -0.005262
      1.99487      5.37114      5.24183         0.014799     -0.011339     -0.049539
     -1.67336      5.37114      2.64957         0.006438     -0.003825      0.000190
      5.66311      5.37114      2.64957         0.001328     -0.008520      0.005124
      1.67336      2.68815     13.13322        -0.007556     -0.005802      0.001519
      1.67336      8.05413     13.13322        -0.008057     -0.006268      0.001194
      1.99487      2.67783      5.24183         0.014799      0.011339     -0.049539
      1.99487      8.04381      5.24183         0.008767      0.006067     -0.005262
      5.34160      5.36082     10.54096        -0.007662      0.007407      0.003656
     -1.99487      5.36082     10.54096        -0.007540      0.005722      0.002871
      1.06096      1.34150     15.10004         0.000294      0.000272      0.003933
      1.06096      6.70748     15.10004         0.000294     -0.000272      0.003933
     -1.06096      9.39047      0.68275         0.000328      0.000000      0.001937
     -1.06096      4.02449      0.68275         0.002655      0.000000      0.002447
     -2.60728      6.70748      8.57414        -0.002399     -0.001306      0.005592
      4.72919      6.70748      8.57414        -0.002399      0.001306      0.005592
      2.60728      4.02449      7.20865         0.150266      0.000000     -0.342916
     -4.72919      4.02449      7.20865         0.003176      0.000000     -0.005663
      0.14332      1.34150     11.82816         0.004224     -0.000134      0.014655
      0.14332      6.70748     11.82816         0.004224      0.000134      0.014655
     -0.14332      9.39047      3.95463        -0.006621     -0.000000     -0.010708
     -0.14332      4.02449      3.95463        -0.001350      0.000000     -0.007900
     -3.52492      6.70748     11.84602         0.002963      0.000071      0.000671
      3.81155      6.70748     11.84602         0.002963     -0.000071      0.000671
      3.52492      4.02449      3.93676         0.038767      0.000000     -0.505871
     -3.81155      4.02449      3.93676        -0.002755      0.000000     -0.002264
      3.37556      4.02449      5.63742        -0.026454      0.000000      1.099216
     -3.96091      4.02449      5.65742         0.048439      0.000000      0.046549
     -3.37556      6.70748     10.12537        -0.049674      0.014766     -0.043895
      3.96091      6.70748     10.12537        -0.049674     -0.014766     -0.043895
     -0.29267      9.39047      2.23397         0.066751     -0.000000     -0.028077
     -0.29267      4.02449      2.23397         0.034639     -0.000000     -0.028021
      0.29267      1.34150     13.54881        -0.046514     -0.000067      0.005784
      0.29267      6.70748     13.54881        -0.046514      0.000067      0.005784
      0.77289      1.34150      5.98924        -0.063480     -0.011552      0.037079
      0.77289      6.70748      5.98924        -0.063480      0.011552      0.037079
     -0.77289      9.39047      9.79355         0.038276      0.000000     -0.001974
     -0.77289      4.02449      9.79355         0.064126     -0.000000      0.011395
     -2.89535      6.70748      1.90216        -0.045699     -0.022966      0.000668
      4.44113      6.70748      1.90216        -0.045699      0.022966      0.000668
      2.89535      4.02449     13.88063         0.057138     -0.000000     -0.042289
     -4.44113      4.02449     13.88063         0.056518     -0.000000     -0.039227
 -----------------------------------------------------------------------------------
    total drift:                               -0.002270      0.000000      0.009653
```

## Frequencies at the wave vectors that the supercell holds, in THz

(0.500, 0.500, 0.000): 0.99 0.99 0.99 0.99 1.81 1.81 1.81 1.81 2.04 2.04 2.04 2.04 2.19 2.19 2.19 2.19 2.44 2.44 2.44 2.44 2.49 2.49 2.49 2.49 3.47 3.47 3.47 3.47 3.71 3.71 3.71 3.71 4.60 4.60 4.60 4.60 4.71 4.71 4.71 4.71 4.99 4.99 4.99 4.99 5.04 5.04 5.04 5.04 5.53 5.53 5.53 5.53 5.74 5.74 5.74 5.74 7.05 7.05 7.05 7.05 7.13 7.13 7.13 7.13 8.04 8.04 8.04 8.04 8.27 8.27 8.27 8.27 8.73 8.73 8.73 8.73 8.76 8.76 8.76 8.76 8.85 8.85 8.85 8.85 9.19 9.19 9.19 9.19 9.96 9.96 9.96 9.96 10.04 10.04 10.04 10.04 11.50 11.50 11.50 11.50 11.53 11.53 11.53 11.53 14.12 14.12 14.12 14.12 14.18 14.18 14.18 14.18 20.54 20.54 20.54 20.54 20.59 20.59 20.59 20.59 22.36 22.36 22.36 22.36 22.58 22.58 22.58 22.58 22.92 22.92 22.92 22.92 23.28 23.28 23.28 23.28 24.42 24.42 24.42 24.42 24.72 24.72 24.72 24.72

Further known sources of error: the electrons' incomplete convergence; the phonons' missing dipole–dipole term.
